# Field gradients at the nuclei: KAsPo3, polymorph S8

The nominal charges in KAsPo3 are K +1, As +5 and Po -2.

Electric field gradients (VASP, r²SCAN; ± is the change to LAK, and leaves out vibrations and the errors of the PAW files, of the structure and of the k-mesh, which in a metal can be large; where η is over 0.7 in either functional, the sign of Vzz and C_Q is unsure and ± compares only sizes)
Polymorph S8 has the space group P1 and 60 atoms in its cell. Taken as metals: KAsPo3, K2Po5, As, Po. S8 has no result in LAK, so its values have no error bars.
9 of 60 rows: each element's lowest, middle and highest site in each phase, by the signed value of 'Vzz (10²¹ V/m²)'.
| Phase | Site | Atoms | Vzz (10²¹ V/m²) | η |
| --- | --- | --- | --- | --- |
| S8 | K4 | 1 | -0.606 | 0.43 |
| S8 | K7 | 1 | +1.336 | 0.73 |
| S8 | K10 | 1 | -0.905 | 0.83 |
| S8 | As1 | 1 | -12.002 | 0.30 |
| S8 | As5 | 1 | -10.638 | 0.55 |
| S8 | As7 | 1 | -14.536 | 0.76 |
| S8 | Po9 | 1 | -111.974 | 0.79 |
| S8 | Po13 | 1 | -160.555 | 0.23 |
| S8 | Po29 | 1 | -137.545 | 0.18 |

Quadrupole couplings and resonances, with the competing phases'. Nuclear constants, which are inputs: ³⁹K, spin 3/2, Q = 60.3 mb; ⁷⁵As, spin 3/2, Q = 311 mb.
| Phase | Site | Nucleus | C_Q (MHz) | Lines with no applied or hyperfine field (MHz) |
| --- | --- | --- | --- | --- |
| S8 | K1 | ³⁹K | -0.962 | 0.534 |
| S8 | K2 | ³⁹K | -1.06 | 0.57 |
| S8 | K3 | ³⁹K | -1.02 | 0.58 |
| S8 | K4 | ³⁹K | -0.884 | 0.455 |
| S8 | K5 | ³⁹K | -1.21 | 0.64 |
| S8 | K6 | ³⁹K | +1.21 | 0.66 |
| S8 | K7 | ³⁹K | +1.95 | 1.06 |
| S8 | K8 | ³⁹K | +1.60 | 0.89 |
| S8 | K9 | ³⁹K | -1.23 | 0.63 |
| S8 | K10 | ³⁹K | -1.32 | 0.73 |
| S8 | K11 | ³⁹K | +1.47 | 0.77 |
| S8 | K12 | ³⁹K | +1.82 | 0.96 |
| S8 | As1 | ⁷⁵As | -90.3 | 45.8 |
| S8 | As2 | ⁷⁵As | -82.0 | 44.1 |
| S8 | As3 | ⁷⁵As | -91.0 | 47.3 |
| S8 | As4 | ⁷⁵As | -91.3 | 46.8 |
| S8 | As5 | ⁷⁵As | -80.0 | 42.0 |
| S8 | As6 | ⁷⁵As | -84.1 | 42.9 |
| S8 | As7 | ⁷⁵As | -109.3 | 59.7 |
| S8 | As8 | ⁷⁵As | -96.3 | 49.3 |
| S8 | As9 | ⁷⁵As | -83.4 | 42.6 |
| S8 | As10 | ⁷⁵As | -80.6 | 42.0 |
| S8 | As11 | ⁷⁵As | -92.2 | 48.6 |
| S8 | As12 | ⁷⁵As | -104.7 | 54.8 |
| K2Po5 | K1 | ³⁹K | +0.447 ± 0.024 | 0.224 |
| K2Po5 | K2 | ³⁹K | -0.890 ± 0.112 | 0.445 |
| As | As1 | ⁷⁵As | -48.7 ± 15.5 | 24.3 |

Wall time and hardware
VASP, r²SCAN, field gradients, KAsPo3 (S8), 60 atoms, 600 eV, 4×4×3 k-points: 120.8 min on 60 virtual CPU cores (AMD EPYC)

Further known sources of error: the PAW files or their frozen cores.
